# A swap for F1: TiMn2Se4O2

Its self-consistent runs, the preliminary ones and those for corrections included. Energies and band edges depend on the cutoff and k-points, and different programs and functionals share no zero. A gap that is reported also takes in k-points off these meshes
| Program | Functional | Cutoff (eV) | Cell | Å³/atom | k-points | Energy (eV) | Band edges on its mesh (eV) | Pressure (GPa) | Largest force (eV/Å) |
| --- | --- | --- | --- | --- | --- | --- | --- | --- | --- |
| Our DFT code | r2scan+rvv10 (spin) | 500 | Mn4Ti2O4Se8 | 19.023 | 19 | −66722.17269 | 8.9222 9.7908 | −0.724 | 0.1751 |
| Our DFT code | r2scan+rvv10 (spin) | 500 | Mn4Ti2O4Se8 | 18.803 | 31 | −66722.19653 | 9.1986 9.8612 | −0.002 | 0.0048 |
| Our DFT code | r2scan+rvv10 (spin) | 500 | Mn4Ti2O4Se8 | 18.803 | 68 | −66722.19725 | 9.2440 9.8372 | −0.005 | 0.0050 |
| Our DFT code | r2scan+rvv10 (spin) | 500 | Mn4Ti2O4Se8 | 18.803 | 62 | −66722.19727 | 9.2440 9.8720 | −0.005 | 0.0050 |
| Our DFT code | r2scan+rvv10 (spin) | 500 | Ti8Mn16O16Se32 | 18.803 | 7 | −266887.83263 | 9.2340 9.8116 | −0.781 | 0.0131 |
| Our DFT code | r2scan+rvv10 (spin) | 500 | Ti8Mn16O16Se32 | 18.803 | 7 | −266887.71197 | 9.2564 9.8005 | −0.711 | 0.1326 |
| Our DFT code | r2scan+rvv10 (spin) | 500 | Ti8Mn16O16Se32 | 18.803 | 7 | −266887.76675 | 9.2231 9.6951 | −0.643 | 0.0116 |
| Our DFT code | r2scan+rvv10 (spin) | 500 | Ti8Mn16O16Se32 | 18.803 | 7 | −266887.82768 | 9.2204 9.6881 | −0.678 | 0.1678 |
| Our DFT code | r2scan+rvv10 (spin) | 500 | Ti8Mn16O16Se32 | 18.803 | 7 | −266887.83863 | 9.2157 9.6824 | −0.632 | 0.0166 |
| Our DFT code | r2scan+rvv10 (spin) | 500 | Mn4Ti2O4Se8 | 18.803 | 25 | −66722.19725 | 9.2223 9.8701 | −0.004 | 0.0050 |
| Our DFT code | r2scan+rvv10 (spin) | 500 | Mn4Ti2O4Se8 | 18.803 | 62 | −66722.19727 | 9.2440 9.8720 |  |  |
| Our DFT code | r2scan+rvv10 (spin) | 500 | Mn16Ti8O16Se32 | 18.803 | 7 | −266886.58377 |  | −0.437 | 0.0166 |
| Our DFT code | r2scan+rvv10 (spin) | 500 | Mn16Ti8O16Se32 | 18.803 | 7 | −266886.49267 |  | −0.413 | 0.1043 |
| Our DFT code | r2scan+rvv10 (spin) | 500 | Mn16Ti8O16Se32 | 18.803 | 7 | −266886.60164 |  | −0.395 | 0.2624 |
| Our DFT code | r2scan+rvv10 (spin) | 500 | Mn16Ti8O16Se32 | 18.803 | 7 | −266886.62929 |  | −0.404 | 0.0136 |
| Our DFT code | r2scan+rvv10 (spin) | 500 | Mn16Ti8O16Se32 | 18.803 | 7 | −266886.61195 |  | −0.464 | 0.0095 |
| Our DFT code | r2scan+rvv10 (spin) | 500 | Mn16Ti8O16Se32 | 18.803 | 7 | −266886.52174 |  | −0.443 | 0.0950 |
| Our DFT code | r2scan+rvv10 (spin) | 500 | Mn16Ti8O16Se32 | 18.803 | 7 | −266886.55384 |  | −0.486 | 0.2794 |
| Our DFT code | r2scan+rvv10 (spin) | 500 | Mn16Ti8O16Se32 | 18.803 | 7 | −266886.61195 |  | −0.464 | 0.0096 |
| Our DFT code | r2scan+rvv10 (spin) | 500 | Mn4Ti2O4Se8 | 18.803 | 74 | −66722.19728 | 9.2440 9.9144 | −0.005 | 0.0050 |
| Our DFT code | r2scan+rvv10 (spin) | 500 | Ti8Mn16O16Se32 | 18.803 | 19 | −266887.83866 | 9.2564 9.6889 | −0.634 | 0.0180 |
| Our DFT code | r2scan+rvv10 (spin) | 500 | Ti8Mn16O16Se32 | 18.803 | 19 | −266887.83343 | 9.2519 9.8112 | −0.783 | 0.0129 |
| Our DFT code | r2scan+rvv10 (spin) | 500 | Mn16Ti8O16Se32 | 18.803 | 7 | −266888.78888 | 9.2208 9.8703 | 0.017 | 0.0143 |
